# Phonons of S1 in DFT: Cr2Se2O7

Calculated with VASP (r²SCAN+rVV10) and phonopy.

## The displacements

| Run | Atom | Displacement (Å) | Energy above the undisplaced cell (meV) | Restoring force over displacement (eV/Å²) | Electronic steps |
| --- | --- | --- | --- | --- | --- |
| 1 | O 1 | 0.0121 0.0159 −0.0000 | 2.75 | 10.013 | 22 |
| 2 | O 1 | 0.0039 −0.0112 0.0161 | 5.46 | 23.748 | 22 |
| 3 | O 1 | 0.0143 −0.0037 −0.0135 | 4.05 | 16.801 | 22 |
| 4 | O 7 | 0.0121 0.0159 −0.0000 | 2.15 | 6.850 | 22 |
| 5 | O 7 | 0.0039 −0.0112 0.0161 | 2.84 | 11.109 | 40 |
| 6 | O 7 | 0.0143 −0.0037 −0.0135 | 5.54 | 23.863 | 22 |
| 7 | O 10 | 0.0121 0.0159 −0.0000 | 2.56 | 9.538 | 22 |
| 8 | O 10 | 0.0039 −0.0112 0.0161 | 5.00 | 22.692 | 20 |
| 9 | O 10 | 0.0143 −0.0037 −0.0135 | 4.50 | 18.908 | 22 |
| 10 | O 13 | 0.0121 0.0159 −0.0000 | 3.29 | 12.874 | 22 |
| 11 | O 13 | 0.0039 −0.0112 0.0161 | 2.29 | 7.560 | 20 |
| 12 | O 13 | 0.0143 −0.0037 −0.0135 | 5.04 | 21.425 | 22 |
| 13 | O 16 | 0.0121 0.0159 −0.0000 | 3.94 | 14.737 | 22 |
| 14 | O 16 | 0.0039 −0.0112 0.0161 | 2.63 | 11.300 | 22 |
| 15 | O 16 | 0.0143 −0.0037 −0.0135 | 3.35 | 10.808 | 22 |
| 16 | O 19 | 0.0121 0.0159 −0.0000 | 4.85 | 19.145 | 22 |
| 17 | O 19 | 0.0039 −0.0112 0.0161 | 3.02 | 10.533 | 20 |
| 18 | O 19 | 0.0143 −0.0037 −0.0135 | 4.35 | 16.802 | 22 |
| 19 | O 22 | 0.0121 0.0159 −0.0000 | 6.49 | 30.128 | 22 |
| 20 | O 22 | 0.0039 −0.0112 0.0161 | 4.01 | 15.818 | 22 |
| 21 | O 22 | 0.0143 −0.0037 −0.0135 | 1.34 | 3.863 | 22 |
| 22 | Cr 43 | 0.0121 0.0159 −0.0000 | 5.49 | 23.907 | 20 |
| 23 | Cr 43 | 0.0039 −0.0112 0.0161 | 4.97 | 20.380 | 22 |
| 24 | Cr 43 | 0.0143 −0.0037 −0.0135 | 4.91 | 21.824 | 20 |
| 25 | Cr 49 | 0.0121 0.0159 −0.0000 | 4.71 | 20.480 | 22 |
| 26 | Cr 49 | 0.0039 −0.0112 0.0161 | 5.26 | 21.566 | 22 |
| 27 | Cr 49 | 0.0143 −0.0037 −0.0135 | 6.10 | 28.596 | 22 |
| 28 | Se 55 | 0.0121 0.0159 −0.0000 | 7.38 | 32.045 | 22 |
| 29 | Se 55 | 0.0039 −0.0112 0.0161 | 5.99 | 25.679 | 22 |
| 30 | Se 55 | 0.0143 −0.0037 −0.0135 | 7.34 | 32.098 | 22 |
| 31 | Se 61 | 0.0121 0.0159 −0.0000 | 7.79 | 33.318 | 22 |
| 32 | Se 61 | 0.0039 −0.0112 0.0161 | 6.10 | 28.340 | 22 |
| 33 | Se 61 | 0.0143 −0.0037 −0.0135 | 6.95 | 30.233 | 22 |
| 34 | O 1 | −0.0121 −0.0159 0.0000 | 2.69 | 10.075 | 22 |
| 35 | O 1 | −0.0039 0.0112 −0.0161 | 5.11 | 22.047 | 22 |
| 36 | O 1 | −0.0143 0.0037 0.0135 | 4.06 | 16.626 | 22 |
| 37 | O 7 | −0.0121 −0.0159 0.0000 | 2.00 | 6.792 | 22 |
| 38 | O 7 | −0.0039 0.0112 −0.0161 | 2.89 | 10.463 | 40 |
| 39 | O 7 | −0.0143 0.0037 0.0135 | 5.97 | 26.613 | 22 |
| 40 | O 10 | −0.0121 −0.0159 0.0000 | 2.67 | 9.454 | 22 |
| 41 | O 10 | −0.0039 0.0112 −0.0161 | 5.20 | 21.209 | 22 |
| 42 | O 10 | −0.0143 0.0037 0.0135 | 4.37 | 18.331 | 22 |
| 43 | O 13 | −0.0121 −0.0159 0.0000 | 3.25 | 12.744 | 22 |
| 44 | O 13 | −0.0039 0.0112 −0.0161 | 2.21 | 7.804 | 22 |
| 45 | O 13 | −0.0143 0.0037 0.0135 | 4.80 | 20.698 | 22 |
| 46 | O 16 | −0.0121 −0.0159 0.0000 | 3.35 | 14.622 | 22 |
| 47 | O 16 | −0.0039 0.0112 −0.0161 | 3.27 | 11.098 | 20 |
| 48 | O 16 | −0.0143 0.0037 0.0135 | 2.40 | 10.730 | 20 |
| 49 | O 19 | −0.0121 −0.0159 0.0000 | 4.27 | 19.384 | 22 |
| 50 | O 19 | −0.0039 0.0112 −0.0161 | 2.61 | 10.520 | 22 |
| 51 | O 19 | −0.0143 0.0037 0.0135 | 4.00 | 17.804 | 20 |
| 52 | O 22 | −0.0121 −0.0159 0.0000 | 6.37 | 27.112 | 20 |
| 53 | O 22 | −0.0039 0.0112 −0.0161 | 3.63 | 15.259 | 22 |
| 54 | O 22 | −0.0143 0.0037 0.0135 | 1.65 | 3.983 | 20 |
| 55 | Cr 43 | −0.0121 −0.0159 0.0000 | 5.49 | 23.787 | 22 |
| 56 | Cr 43 | −0.0039 0.0112 −0.0161 | 4.65 | 20.639 | 22 |
| 57 | Cr 43 | −0.0143 0.0037 0.0135 | 5.26 | 22.173 | 22 |
| 58 | Cr 49 | −0.0121 −0.0159 0.0000 | 5.07 | 21.358 | 22 |
| 59 | Cr 49 | −0.0039 0.0112 −0.0161 | 4.84 | 21.791 | 22 |
| 60 | Cr 49 | −0.0143 0.0037 0.0135 | 6.85 | 29.051 | 20 |
| 61 | Se 55 | −0.0121 −0.0159 0.0000 | 7.50 | 35.276 | 22 |
| 62 | Se 55 | −0.0039 0.0112 −0.0161 | 6.09 | 27.638 | 20 |
| 63 | Se 55 | −0.0143 0.0037 0.0135 | 7.43 | 34.681 | 22 |
| 64 | Se 61 | −0.0121 −0.0159 0.0000 | 6.80 | 32.504 | 22 |
| 65 | Se 61 | −0.0039 0.0112 −0.0161 | 7.07 | 30.434 | 22 |
| 66 | Se 61 | −0.0143 0.0037 0.0135 | 6.69 | 30.867 | 22 |

## The run that the report quotes

```
DAV:  16    -0.712418144755E+03   -0.27690E-03   -0.19239E-03 19912   0.377E-01    0.718E-02
DAV:  17    -0.712418349533E+03   -0.20478E-03   -0.62724E-04 20144   0.117E-01    0.486E-02
DAV:  18    -0.712418381795E+03   -0.32261E-04   -0.11344E-04 18120   0.402E-02    0.278E-02
DAV:  19    -0.712418385666E+03   -0.38710E-05   -0.60111E-05 17464   0.385E-02    0.171E-02
DAV:  20    -0.712418384599E+03    0.10665E-05   -0.20003E-05 13048   0.188E-02    0.916E-03
DAV:  21    -0.712418388483E+03   -0.38834E-05   -0.46157E-06  9640   0.182E-02    0.436E-03
DAV:  22    -0.712418388233E+03    0.24975E-06   -0.29172E-06  9232   0.146E-02
   1 F= -.71241839E+03 E0= -.71241839E+03  d E =-.474227E-44  mag=    35.9998
```

```
  FREE ENERGIE OF THE ION-ELECTRON SYSTEM (eV)
  ---------------------------------------------------
  free  energy   TOTEN  =      -712.41838823 eV

  energy  without entropy=     -712.41838823  energy(sigma->0) =     -712.41838823
 POSITION                                       TOTAL-FORCE (eV/Angst)
 -----------------------------------------------------------------------------------
     12.12141      2.58527     -1.35709        -0.014238      0.021538     -0.021536
      3.76817     -2.55810      6.16177        -0.005796     -0.000074     -0.001267
      7.04102      2.61525     -1.34913         0.003939      0.007205      0.001825
     11.47300      2.46814     -6.18565         0.002012      0.001409      0.004366
      3.11976     -2.67523      1.33322         0.003613      0.004163     -0.002885
      8.20015     -2.70521      1.32526         0.004832      0.005381     -0.003826
     10.80020     -1.12429      1.85532         0.003212     -0.004796      0.001010
      0.63943     -1.06432      1.87124        -0.001259     -0.005081      0.001465
      5.71981     -1.09431      1.86328        -0.002938     -0.001891     -0.001285
     10.69053      0.71329     -4.36541         0.006586      0.000652      0.010589
      7.79443      2.75577      3.14712         0.006308     -0.000963      0.009190
      7.41768     -4.46006      3.14550         0.006982      0.032222     -0.047260
     10.77320     -4.08552      1.03362        -0.001926      0.004915     -0.000256
      6.06956      3.16029      1.04320        -0.004495      0.005972      0.001392
      5.69281     -4.05553      1.04158        -0.005319     -0.000950     -0.007707
      6.82699     -1.84706     -0.75860        -0.020893     -0.014770      0.018087
     11.90738     -1.87704     -0.76656        -0.017686     -0.005779      0.020576
      7.20373      5.36877     -0.75698        -0.009634     -0.005246      0.021761
     10.32112      3.17492     -3.39437        -0.013272      0.024671      0.001277
      1.96788     -1.96844      4.12449        -0.027788     -0.000475     -0.006912
      7.04826     -1.99843      4.11653        -0.021821      0.005921     -0.006568
      5.08361     -1.27332     -2.83334        -0.211818     -0.589352     -0.032913
     10.15190     -1.31923     -2.84129         0.003589      0.005331     -0.007114
      7.25580      0.72325      4.67123         0.004559      0.004896     -0.007868
      5.08926      1.22927      2.81741        -0.003765     -0.001246      0.007744
     10.16965      1.19929      2.80945        -0.000070     -0.008324      0.011689
      7.98537     -0.81320     -4.69511        -0.003957     -0.011981      0.005445
     13.27329      1.87848     -4.14837         0.025184      0.002313      0.008862
      4.92005     -3.26488      3.37049         0.019043     -0.000865      0.001762
      8.19290      1.90847     -4.14041         0.032950      0.005905      0.008730
      3.33379      1.78708      0.74268         0.015627      0.006810     -0.018258
      8.41418      1.75710      0.73472         0.020407      0.007790     -0.018933
      8.03743     -5.45873      0.73310         0.011120      0.005135     -0.026684
      9.17161     -3.25025     -1.06708         0.002688     -0.002561      0.001057
      4.46796      3.99556     -1.05750         0.004656      0.001797      0.003661
      9.54835      3.96558     -1.06546         0.017359      0.008778     -0.016616
      7.44674     -2.84572     -3.17099        -0.013184     -0.002144      0.000201
      4.55063     -0.80325      4.34153        -0.010963      0.005413     -0.011338
      7.82348      4.37010     -3.16937         0.001134      0.005319     -0.008909
     14.60174      0.97436     -1.89511        -0.002937      0.007177      0.000033
      4.44096      1.03434     -1.87920        -0.049827      0.042811      0.015392
      9.52135      1.00435     -1.88715         0.001089      0.008314     -0.000162
      4.36161      2.85943      2.10355         0.002476     -0.004270     -0.013250
      9.44200      2.82945      2.09559         0.006587      0.002137     -0.005223
      9.06526     -4.38638      2.09397        -0.021508      0.006524      0.006797
      5.79916     -2.91940     -2.11946         0.003858      0.038192     -0.003341
     10.87955     -2.94939     -2.12742         0.002817     -0.000282      0.010005
      6.17591      4.29642     -2.11784        -0.003332     -0.011985      0.003591
      9.77894      2.37162     -5.04864         0.001559     -0.005339     -0.021632
      6.88284      4.41410      2.46388         0.008678     -0.003522     -0.017245
      6.50609     -2.80173      2.46226         0.020599     -0.013291     -0.007383
      8.35833     -4.50406     -2.48776        -0.002729     -0.001959      0.015155
      5.46222     -2.46158      5.02476         0.003535     -0.021151      0.021388
      8.73507      2.71177     -2.48614        -0.025943     -0.011007      0.016252
     10.81751      0.23039     -2.66020        -0.011834     -0.004672     -0.003574
      7.92140      2.27286      4.85232        -0.009676     -0.000892     -0.002957
      5.73712      0.26037     -2.65224         0.246790      0.449205      0.072685
      7.31976     -2.36282     -4.87620         0.017324      0.009934     -0.005636
      4.42365     -0.32034      2.63632         0.012953     -0.000846      0.003326
      9.50404     -0.35033      2.62836         0.004423      0.000136     -0.001203
      1.74602      1.86691      0.21473        -0.006191     -0.020093      0.006503
      6.82641      1.83693      0.20678        -0.015251     -0.024260     -0.001439
     11.90680      1.80694      0.19882        -0.009830     -0.022263      0.026828
      8.41476     -1.92688     -0.23065         0.012401      0.018532     -0.003442
     13.49514     -1.95687     -0.23861         0.011761      0.018677     -0.011792
      3.33437     -1.89690     -0.22269        -0.002771      0.027153      0.007770
 -----------------------------------------------------------------------------------
    total drift:                               -0.000152     -0.000313      0.000152
```

## Frequencies at the wave vectors that the supercell holds, in THz

(−0.333, 0.333, 0.333): 2.41 2.49 2.96 3.13 3.28 3.91 3.98 4.14 4.31 4.57 4.76 4.84 5.03 5.41 5.56 5.95 6.39 6.53 6.82 6.92 7.29 7.45 7.86 8.10 8.52 8.74 8.85 9.12 9.56 9.88 10.13 10.55 10.78 11.11 11.57 11.81 11.84 12.44 12.54 13.08 13.67 13.88 14.38 14.57 15.37 15.58 15.86 16.25 16.63 16.93 17.24 17.59 18.07 18.51 18.95 19.43 20.36 20.82 21.59 21.87 23.33 23.42 24.84 24.96 25.26 25.48
